# A swap for S3: Sr5Ge2Cl2

Its self-consistent runs, the preliminary ones and those for corrections included. Energies and band edges depend on the cutoff and k-points, and different programs and functionals share no zero. A gap that is reported also takes in k-points off these meshes
| Program | Functional | Cutoff (eV) | Cell | Å³/atom | k-points | Energy (eV) | Band edges on its mesh (eV) | Pressure (GPa) | Largest force (eV/Å) |
| --- | --- | --- | --- | --- | --- | --- | --- | --- | --- |
| Our DFT code | r2scan+rvv10 | 500 | Sr20Ge8Cl8 | 30.954 | 5 | −114198.80435 | 7.7660 8.1659 | −0.009 | 0.0600 |
| Our DFT code | r2scan+rvv10 | 500 | Sr20Ge8Cl8 | 30.950 | 9 | −114198.85271 | 7.7792 8.1771 | −0.002 | 0.0013 |
| Our DFT code | r2scan+rvv10 | 500 | Sr20Ge8Cl8 | 30.950 | 17 | −114198.86017 | 7.7788 8.1770 | −0.001 | 0.0019 |
| Our DFT code | r2scan+rvv10 | 500 | Sr40Ge16Cl16 | 30.950 | 4 | −228393.58424 | 7.7372 8.0102 | 0.672 | 0.0099 |
| Our DFT code | r2scan+rvv10 (spin) | 500 | Sr40Ge16Cl16 | 30.950 | 4 | −228393.63205 | 7.7390 8.0565 | 0.668 | 0.0552 |
| Our DFT code | r2scan+rvv10 (spin) | 500 | Sr40Ge16Cl16 | 30.950 | 4 | −228393.63205 | 7.7390 8.0566 | 0.668 | 0.0552 |
| Our DFT code | r2scan+rvv10 (spin) | 500 | Sr40Ge16Cl16 | 30.950 | 4 | −228393.63712 | 7.7375 8.0499 | 0.675 | 0.0077 |
| Our DFT code | r2scan+rvv10 | 500 | Sr20Ge8Cl8 | 30.950 | 5 | −114198.81105 | 7.7814 8.1771 | −0.002 | 0.0065 |
| Our DFT code | r2scan+rvv10 | 500 | Sr20Ge8Cl8 | 30.950 | 10 | −114198.85922 | 7.7788 8.1770 |  |  |
| Our DFT code | r2scan+rvv10 | 500 | Sr40Ge16Cl16 | 30.950 | 4 | −228393.58435 | 7.7363 8.0113 | 0.674 | 0.0072 |
| Our DFT code | r2scan+rvv10 (spin) | 500 | Sr40Ge16Cl16 | 30.950 | 4 | −228393.63212 | 7.7381 8.0578 | 0.669 | 0.0538 |
| Our DFT code | r2scan+rvv10 (spin) | 500 | Sr40Ge16Cl16 | 30.950 | 4 | −228393.63212 | 7.7381 8.0579 | 0.669 | 0.0538 |
| Our DFT code | r2scan+rvv10 (spin) | 500 | Sr40Ge16Cl16 | 30.950 | 4 | −228393.63713 | 7.7391 8.0492 | 0.675 | 0.0069 |
| Our DFT code | r2scan+rvv10 | 500 | Sr40Ge16Cl16 | 30.950 | 4 | −228392.01850 | 8.0938 8.2784 | 0.526 | 0.0127 |
| Our DFT code | r2scan+rvv10 (spin) | 500 | Sr40Ge16Cl16 | 30.950 | 4 | −228392.15307 | 8.0137 8.2566 | 0.510 | 0.1104 |
| Our DFT code | r2scan+rvv10 (spin) | 500 | Sr40Ge16Cl16 | 30.950 | 4 | −228392.15317 | 8.0180 8.2759 | 0.507 | 0.0991 |
| Our DFT code | r2scan+rvv10 (spin) | 500 | Sr40Ge16Cl16 | 30.950 | 4 | −228392.23857 | 7.9554 8.2502 | 0.472 | 0.0126 |
| Our DFT code | r2scan+rvv10 | 500 | Sr40Ge16Cl16 | 30.950 | 4 | −228392.01842 | 8.0946 8.2773 | 0.525 | 0.0154 |
| Our DFT code | r2scan+rvv10 (spin) | 500 | Sr40Ge16Cl16 | 30.950 | 4 | −228392.15381 | 8.0138 8.2568 | 0.509 | 0.1097 |
| Our DFT code | r2scan+rvv10 (spin) | 500 | Sr40Ge16Cl16 | 30.950 | 4 | −228392.15430 | 8.0179 8.2759 | 0.506 | 0.0988 |
| Our DFT code | r2scan+rvv10 (spin) | 500 | Sr40Ge16Cl16 | 30.950 | 4 | −228392.23867 | 7.9561 8.2500 | 0.473 | 0.0082 |
| Our DFT code | r2scan+rvv10 | 500 | Sr20Ge8Cl8 | 30.950 | 20 | −114198.86189 | 7.7786 8.1770 | −0.001 | 0.0025 |
| Our DFT code | r2scan+rvv10 (spin) | 500 | Sr40Ge16Cl16 | 30.950 | 13 | −228392.28648 | 7.9631 8.2495 | 0.468 | 0.0135 |
| Our DFT code | r2scan+rvv10 (spin) | 500 | Sr40Ge16Cl16 | 30.950 | 13 | −228392.28657 | 7.9640 8.2494 | 0.469 | 0.0131 |
| Our DFT code | r2scan+rvv10 | 500 | Sr40Ge16Cl16 | 30.950 | 4 | −228397.62213 | 7.7797 8.1778 | −0.001 | 0.0077 |
